# A search for the full decomposition for S6: K2Tl2Ag2Sn9Au3Cl27

Its self-consistent runs, the preliminary ones and those for corrections included. Energies and band edges depend on the cutoff and k-points, and different programs and functionals share no zero
| Program | Functional | Cutoff (eV) | Cell | Å³/atom | k-points | Energy (eV) | Pressure (GPa) | Largest force (eV/Å) |
| --- | --- | --- | --- | --- | --- | --- | --- | --- |
| VASP | r2scan+rvv10 (spin) | 500 | Ag1Au3 | 17.686 | 10 | −167.12751 |  | 0.0000 |
| VASP | r2scan+rvv10 | 600 | Ag1Au3 | 17.173 | 10 | −167.26592 | −0.050 | 0.0000 |
| VASP | r2scan+rvv10 (spin) | 500 | Ag1Au3 | 17.173 | 28 | −167.25252 |  | 0.0000 |
| VASP | r2scan+rvv10 | 500 | Ag1Au3 | 17.173 | 28 | −167.25252 |  | 0.0000 |
| VASP | r2scan+rvv10 | 600 | Ag1Au3 | 17.173 | 70 | −167.28476 | −0.105 | 0.0000 |
| VASP | r2scan+rvv10 (spin) | 500 | Ag1Cl1 | 21.444 | 10 | −25.80402 |  | 0.0000 |
| VASP | r2scan+rvv10 | 600 | Ag1Cl1 | 20.829 | 8 | −25.82017 | 0.023 | 0.0000 |
| VASP | r2scan+rvv10 | 600 | Ag1Cl1 | 20.829 | 29 | −25.83056 | 0.046 | 0.0000 |
| VASP | r2scan+rvv10 (spin) | 500 | Sn4Cl8 | 27.847 | 8 | −157.57298 |  | 0.0579 |
| VASP | r2scan+rvv10 | 600 | Sn4Cl8 | 26.199 | 6 | −157.63218 | 0.082 | 0.0134 |
| VASP | r2scan+rvv10 | 600 | Sn4Cl8 | 26.199 | 20 | −157.66747 | 0.084 | 0.0335 |
| VASP | r2scan+rvv10 (spin) | 500 | K4Sn2Cl12 | 28.608 | 6 | −182.03027 |  | 0.0169 |
| VASP | r2scan+rvv10 | 600 | K4Sn2Cl12 | 26.981 | 5 | −182.13282 | 0.062 | 0.0134 |
| VASP | r2scan+rvv10 | 600 | K4Sn2Cl12 | 26.981 | 18 | −182.13374 | 0.131 | 0.0120 |
| VASP | r2scan+rvv10 (spin) | 500 | Tl2Sn1Cl6 | 27.966 | 4 | −175.57515 |  | 0.0489 |
| VASP | r2scan+rvv10 | 600 | Tl2Sn1Cl6 | 26.741 | 3 | −175.62419 | 0.006 | 0.0016 |
| VASP | r2scan+rvv10 | 600 | Tl2Sn1Cl6 | 26.741 | 10 | −175.62311 | 0.056 | 0.0001 |
| VASP | r2scan+rvv10 (spin) | 500 | K1Sn3Au1 | 28.247 | 8 | −132.00393 |  | 0.0510 |
| VASP | r2scan+rvv10 | 600 | K1Sn3Au1 | 27.805 | 12 | −131.93793 | −0.014 | 0.0107 |
| VASP | r2scan+rvv10 | 600 | K1Sn3Au1 | 27.805 | 48 | −131.89820 | 0.052 | 0.0846 |
| VASP | r2scan+rvv10 | 600 | K1Sn3Au1 | 27.837 | 48 | −131.90416 | 0.043 | 0.0218 |
| VASP | r2scan+rvv10 (spin) | 500 | Ag7Sn1 | 18.236 | 4 | −155.84044 |  | 0.0000 |
| VASP | r2scan+rvv10 | 600 | Ag7Sn1 | 17.661 | 8 | −155.49130 | 0.146 | 0.0000 |
| VASP | r2scan+rvv10 (spin) | 500 | Ag7Sn1 | 17.661 | 16 | −155.36767 |  | 0.0000 |
| VASP | r2scan+rvv10 | 500 | Ag7Sn1 | 17.661 | 16 | −155.36772 |  | 0.0000 |
| VASP | r2scan+rvv10 | 600 | Ag7Sn1 | 17.661 | 20 | −155.56286 | 0.019 | 0.0000 |
| VASP | r2scan+rvv10 (spin) | 500 | K2Sn12Au8 | 24.762 | 4 | −707.73212 |  | 0.1464 |
| VASP | r2scan+rvv10 | 600 | K2Sn12Au8 | 24.276 | 9 | −708.49330 | −0.020 | 0.0219 |
| VASP | r2scan+rvv10 (spin) | 500 | K2Sn12Au8 | 24.276 | 15 | −708.33579 |  | 0.0773 |
| VASP | r2scan+rvv10 | 500 | K2Sn12Au8 | 24.276 | 15 | −708.33575 |  | 0.0727 |
| VASP | r2scan+rvv10 | 600 | K2Sn12Au8 | 24.276 | 26 | −708.40659 | 0.021 | 0.0758 |
| VASP | r2scan+rvv10 (spin) | 500 | Tl1Sn12Au4 | 26.488 | 4 | −542.89266 |  | 0.2041 |
| VASP | r2scan+rvv10 | 600 | Tl1Sn12Au4 | 26.265 | 4 | −542.98408 | 0.042 | 0.0067 |
| VASP | r2scan+rvv10 | 600 | Tl1Sn12Au4 | 26.265 | 11 | −543.21282 | −0.243 | 0.1812 |
| VASP | r2scan+rvv10 | 600 | Tl1Sn12Au4 | 26.154 | 11 | −543.23838 | −0.097 | 0.0059 |
| VASP | r2scan+rvv10 (spin) | 500 | K6Sn34 | 35.463 | 2 | −880.30537 |  | 0.1807 |
| VASP | r2scan+rvv10 | 600 | K6Sn34 | 35.565 | 3 | −880.89303 | 0.005 | 0.0178 |
| VASP | r2scan+rvv10 | 600 | K6Sn34 | 35.565 | 8 | −880.87029 | 0.346 | 0.0639 |
| VASP | r2scan+rvv10 (spin) | 500 | K6Sn8Au2 | 36.089 | 5 | −348.19261 |  | 0.0860 |
| VASP | r2scan+rvv10 | 600 | K6Sn8Au2 | 35.351 | 5 | −348.25758 | −0.028 | 0.0215 |
| VASP | r2scan+rvv10 | 600 | K6Sn8Au2 | 35.351 | 22 | −348.31004 | −0.082 | 0.0467 |
| VASP | r2scan+rvv10 | 600 | K6Sn8Au2 | 35.351 | 16 | −348.30272 | −0.075 | 0.0342 |
